# A search for the voltage window for S1: Tl2GaRhF6

Its self-consistent runs, the preliminary ones and those for corrections included. Energies and band edges depend on the cutoff and k-points, and different programs and functionals share no zero
| Program | Functional | Cutoff (eV) | Cell | Å³/atom | k-points | Energy (eV) | Pressure (GPa) | Largest force (eV/Å) |
| --- | --- | --- | --- | --- | --- | --- | --- | --- |
| VASP | r2scan+rvv10 (spin) | 500 | Ga2Tl2F8 | 14.431 | 13 | −181.47778 |  | 0.1075 |
| VASP | r2scan+rvv10 | 600 | Ga2Tl2F8 | 14.122 | 9 | −181.47131 | 0.074 | 0.0128 |
| VASP | r2scan+rvv10 | 600 | Ga2Tl2F8 | 14.122 | 36 | −181.47145 | 0.056 | 0.0125 |
| VASP | r2scan+rvv10 (spin) | 500 | Tl3F6Rh1 | 18.293 | 10 | −217.01146 |  | 0.0482 |
| VASP | r2scan+rvv10 | 600 | Tl3F6Rh1 | 17.683 | 10 | −217.02921 | 0.094 | 0.0094 |
| VASP | r2scan+rvv10 | 600 | Tl3F6Rh1 | 17.683 | 39 | −217.02848 | 0.121 | 0.0089 |
| VASP | r2scan+rvv10 (spin) | 500 | Ga2Tl6F12 | 17.694 | 6 | −418.75085 |  | 0.0577 |
| VASP | r2scan+rvv10 | 600 | Ga2Tl6F12 | 17.182 | 6 | −418.83006 | −0.026 | 0.0208 |
| VASP | r2scan+rvv10 | 600 | Ga2Tl6F12 | 17.182 | 21 | −418.82850 | −0.080 | 0.0215 |
| VASP | r2scan+rvv10 (spin) | 500 | Tl4Li2Ga2F12 | 14.121 | 5 | −327.06922 |  | 0.0676 |
| VASP | r2scan+rvv10 | 600 | Tl4Li2Ga2F12 | 13.856 | 4 | −327.06089 | −0.016 | 0.0211 |
| VASP | r2scan+rvv10 | 600 | Tl4Li2Ga2F12 | 13.856 | 16 | −327.06016 | −0.032 | 0.0209 |
